# Phonons of ScI3 in DFT: Sc2SnI8

Calculated with VASP (r²SCAN+rVV10) and phonopy.

## The displacements

| Run | Atom | Displacement (Å) | Energy above the undisplaced cell (meV) | Restoring force over displacement (eV/Å²) | Electronic steps |
| --- | --- | --- | --- | --- | --- |
| 1 | Sc 1 | 0.0000 −0.0154 −0.0127 | 1.34 | 6.475 | 9 |
| 2 | I 9 | 0.0000 −0.0154 −0.0127 | 0.47 | 2.007 | 9 |
| 3 | I 9 | 0.0134 −0.0077 0.0127 | 1.07 | 5.038 | 9 |
| 4 | I 9 | −0.0134 −0.0077 0.0127 | 0.88 | 4.274 | 9 |
| 5 | Sc 1 | −0.0000 0.0154 0.0127 | 1.36 | 6.453 | 9 |
| 6 | I 9 | −0.0000 0.0154 0.0127 | 0.45 | 2.020 | 10 |
| 7 | I 9 | −0.0134 0.0077 −0.0127 | 1.10 | 5.233 | 9 |
| 8 | I 9 | 0.0134 0.0077 −0.0127 | 0.99 | 4.479 | 10 |

## The run that the report quotes

```
DAV:   3    -0.738744737719E+03   -0.20000E-01   -0.17407E-01  4744   0.220E+00    0.150E+00
DAV:   4    -0.738744577379E+03    0.16034E-03   -0.17224E-02  4640   0.789E-01    0.427E-01
DAV:   5    -0.738744689609E+03   -0.11223E-03   -0.56108E-03  4584   0.358E-01    0.113E-01
DAV:   6    -0.738744701498E+03   -0.11889E-04   -0.85141E-04  4888   0.163E-01    0.133E-01
DAV:   7    -0.738744733141E+03   -0.31643E-04   -0.21323E-04  4592   0.558E-02    0.294E-02
DAV:   8    -0.738744728533E+03    0.46080E-05   -0.48596E-05  4656   0.424E-02    0.873E-03
DAV:   9    -0.738744728418E+03    0.11513E-06   -0.81609E-06  3048   0.189E-02
   1 F= -.73874473E+03 E0= -.73874473E+03  d E =-.310250E-15
```

```
  FREE ENERGIE OF THE ION-ELECTRON SYSTEM (eV)
  ---------------------------------------------------
  free  energy   TOTEN  =      -738.74472842 eV

  energy  without entropy=     -738.74472842  energy(sigma->0) =     -738.74472842
 POSITION                                       TOTAL-FORCE (eV/Angst)
 -----------------------------------------------------------------------------------
      0.00000     -8.31179     -3.42939         0.000065      0.100798      0.080486
      0.00000    -12.44452      3.40753         0.000950      0.001520      0.001447
      3.59242     -6.22226      3.40753         0.000770     -0.005413     -0.001127
     -3.59242     -6.22226      3.40753        -0.001345     -0.004481     -0.001456
      0.00000     -4.14817      3.41669        -0.008342     -0.021826      0.012527
     -0.00000     -8.29635     10.24090        -0.000202      0.000736      0.001301
      3.59242    -10.37043      3.41669         0.015500      0.006399      0.021260
     -3.59242    -10.37043      3.41669        -0.007696     -0.006853      0.004761
      2.34612     -8.21968     -1.74118        -0.014754     -0.000166     -0.013868
      2.34612    -12.36786      5.08304        -0.002620     -0.001379      0.000888
      5.93854     -6.14560      5.08304        -0.000763     -0.000380      0.002058
     -1.24630     -6.14560      5.08304         0.001145      0.002179      0.000877
      4.83187    -12.36390      1.74118        -0.013906     -0.008309     -0.022205
     -2.35297    -12.36390      1.74118         0.000052     -0.000258     -0.004334
      1.23945     -6.14164      1.74118        -0.002720      0.005039     -0.001459
      1.23945    -10.28982      8.56540        -0.000725      0.001145     -0.001958
      1.10667     -2.07804      1.74118         0.024262     -0.029717     -0.040244
      1.10667     -6.22621      8.56540         0.000174     -0.001993     -0.002767
      4.69909     -8.30030      1.74118        -0.001076      0.000649     -0.003258
     -2.48575     -8.30030      1.74118         0.000035      0.000873     -0.002188
     -2.34612     -4.22483      1.74118         0.003853      0.002123     -0.002365
     -2.34612     -8.37301      8.56540         0.000756      0.000801     -0.003016
      1.24630    -10.44709      1.74118         0.000043     -0.000033     -0.004057
     -5.93854    -10.44709      1.74118        -0.001835     -0.007460      0.000306
     -1.10667    -10.36648     -1.74118        -0.001338     -0.007434      0.002540
     -1.10667    -14.51465      5.08304         0.000149      0.000379      0.001429
      2.48575     -8.29239      5.08304        -0.001497      0.004017      0.001369
     -4.69909     -8.29239      5.08304         0.000098      0.003276      0.001808
      2.35297     -4.22879      5.08304        -0.001140      0.001647      0.000898
     -4.83187     -4.22879      5.08304         0.001343     -0.000046      0.003239
     -1.23945     -6.30287     -1.74118         0.008034     -0.034940     -0.035056
     -1.23945    -10.45105      5.08304         0.002732     -0.000892      0.002164
 -----------------------------------------------------------------------------------
    total drift:                               -0.000066     -0.000017     -0.000126
```

## Frequencies at the wave vectors that the supercell holds, in THz

(0.500, 0.500, 0.500): 0.87 1.13 1.18 1.47 1.64 1.72 1.79 1.90 1.99 2.05 2.22 2.56 2.79 2.89 3.15 3.16 3.60 3.68 4.86 5.70 6.06 6.89 7.22 7.40

Further known sources of error: the phonons' missing dipole–dipole term.
